# A pull to the peak of the stress for S1: Rb3Sb5Br28

Its self-consistent runs, the preliminary ones and those for corrections included. Energies and band edges depend on the cutoff and k-points, and different programs and functionals share no zero. A gap that is reported also takes in k-points off these meshes
| Program | Functional | Cutoff (eV) | Cell | Å³/atom | k-points | Energy (eV) | Band edges on its mesh (eV) | Pressure (GPa) | Largest force (eV/Å) |
| --- | --- | --- | --- | --- | --- | --- | --- | --- | --- |
| Our DFT code | r2scan+rvv10 | 500 | Rb3Sb5Br28 | 34.430 | 14 | −120502.97890 | 2.1041 2.9796 | 0.000 | 0.0007 |
| Our DFT code | r2scan+rvv10 | 500 | Rb3Sb5Br28 | 34.430 | 19 | −120502.97893 | 2.1042 2.9796 | 0.000 | 0.0006 |
| Our DFT code | r2scan+rvv10 | 500 | Rb3Sb5Br28 | 34.579 | 19 | −120502.97517 | 2.0304 2.9450 | −0.053 | 0.0011 |
| Our DFT code | r2scan+rvv10 | 500 | Rb3Sb5Br28 | 34.926 | 19 | −120502.96750 | 1.9476 2.8402 | −0.154 | 0.0013 |
| Our DFT code | r2scan+rvv10 | 500 | Rb3Sb5Br28 | 34.926 | 19 | −120502.96602 | 1.9433 2.8595 | −0.161 | 0.0016 |
| Our DFT code | r2scan+rvv10 | 500 | Rb3Sb5Br28 | 34.578 | 19 | −120502.97306 | 2.0299 2.9558 | −0.054 | 0.0014 |
| Our DFT code | r2scan+rvv10 | 500 | Rb3Sb5Br28 | 34.578 | 19 | −120502.96983 | 2.0365 2.9483 | −0.056 | 0.0023 |
| Our DFT code | r2scan+rvv10 | 500 | Rb3Sb5Br28 | 34.578 | 19 | −120502.97235 | 2.0299 2.9429 | −0.043 | 0.0007 |
| Our DFT code | r2scan+rvv10 | 500 | Rb3Sb5Br28 | 34.486 | 19 | −120502.97620 | 2.0515 2.9715 | −0.021 | 0.0020 |
| Our DFT code | r2scan+rvv10 | 500 | Rb3Sb5Br28 | 34.622 | 19 | −120502.93204 | 1.9396 2.9617 | −0.059 | 0.0011 |
| Our DFT code | r2scan+rvv10 | 500 | Rb3Sb5Br28 | 34.749 | 7 | −120502.93508 | 1.9009 2.9237 | −0.107 | 0.0005 |
| Our DFT code | r2scan+rvv10 | 500 | Rb3Sb5Br28 | 34.729 | 7 | −120502.93545 | 1.9048 2.9316 | −0.100 | 0.0013 |
| Our DFT code | r2scan+rvv10 | 500 | Rb3Sb5Br28 | 34.717 | 7 | −120502.93547 | 1.9082 2.9344 | −0.096 | 0.0006 |
| Our DFT code | r2scan+rvv10 | 500 | Rb3Sb5Br28 | 34.954 | 7 | −120502.80965 | 1.7972 2.9100 | −0.152 | 0.0019 |
| Our DFT code | r2scan+rvv10 | 500 | Rb3Sb5Br28 | 35.065 | 7 | −120502.81722 | 1.7642 2.8643 | −0.190 | 0.0005 |
| Our DFT code | r2scan+rvv10 | 500 | Rb3Sb5Br28 | 35.029 | 7 | −120502.81782 | 1.7737 2.8727 | −0.178 | 0.0021 |
| Our DFT code | r2scan+rvv10 | 500 | Rb3Sb5Br28 | 35.021 | 7 | −120502.81789 | 1.7761 2.8744 | −0.175 | 0.0005 |
| Our DFT code | r2scan+rvv10 | 500 | Rb3Sb5Br28 | 35.247 | 7 | −120502.62333 | 1.7092 2.8413 | −0.169 | 0.0012 |
| Our DFT code | r2scan+rvv10 | 500 | Rb3Sb5Br28 | 35.550 | 7 | −120502.62997 | 1.6306 2.7630 | −0.262 | 0.0005 |
| Our DFT code | r2scan+rvv10 | 500 | Rb3Sb5Br28 | 35.524 | 7 | −120502.62997 | 1.6369 2.7692 | −0.256 | 0.0009 |
| Our DFT code | r2scan+rvv10 | 500 | Rb3Sb5Br28 | 35.958 | 7 | −120502.44431 | 1.5704 2.6839 | −0.220 | 0.0006 |
| Our DFT code | r2scan+rvv10 | 500 | Rb3Sb5Br28 | 35.917 | 7 | −120502.45294 | 1.5798 2.6981 | −0.221 | 0.0009 |
| Our DFT code | r2scan+rvv10 | 500 | Rb3Sb5Br28 | 35.894 | 7 | −120502.45594 | 1.5853 2.7067 | −0.219 | 0.0003 |
| Our DFT code | r2scan+rvv10 | 500 | Rb3Sb5Br28 | 35.885 | 7 | −120502.45695 | 1.5879 2.7089 | −0.217 | 0.0013 |
| Our DFT code | r2scan+rvv10 | 500 | Rb3Sb5Br28 | 35.889 | 7 | −120502.45757 | 1.5868 2.7076 | −0.217 | 0.0009 |
| Our DFT code | r2scan+rvv10 | 500 | Rb3Sb5Br28 | 35.281 | 7 | −120502.73178 | 1.7041 2.8195 | −0.228 | 0.0013 |
| Our DFT code | r2scan+rvv10 | 500 | Rb3Sb5Br28 | 35.259 | 7 | −120502.73178 | 1.7099 2.8252 | −0.221 | 0.0008 |
| Our DFT code | r2scan+rvv10 | 500 | Rb3Sb5Br28 | 35.723 | 7 | −120502.53904 | 1.6416 2.7361 | −0.232 | 0.0006 |
| Our DFT code | r2scan+rvv10 | 500 | Rb3Sb5Br28 | 35.610 | 7 | −120502.54107 | 1.6737 2.7662 | −0.203 | 0.0011 |
| Our DFT code | r2scan+rvv10 | 500 | Rb3Sb5Br28 | 35.583 | 7 | −120502.54164 | 1.6812 2.7759 | −0.199 | 0.0008 |
| Our DFT code | r2scan+rvv10 | 500 | Rb3Sb5Br28 | 35.394 | 7 | −120502.68251 | 1.6727 2.7964 | −0.241 | 0.0002 |
| Our DFT code | r2scan+rvv10 | 500 | Rb3Sb5Br28 | 35.649 | 7 | −120502.57537 | 1.6045 2.7430 | −0.264 | 0.0002 |
| Our DFT code | r2scan+rvv10 | 500 | Rb3Sb5Br28 | 35.639 | 7 | −120502.57532 | 1.6073 2.7453 | −0.262 | 0.0003 |
